# A search for the whole electrode reaction for S60: SrCoCu3O4

Its self-consistent runs, the preliminary ones and those for corrections included. Energies and band edges depend on the cutoff and k-points, and different programs and functionals share no zero
| Program | Functional | Cutoff (eV) | Cell | Å³/atom | k-points | Energy (eV) | Pressure (GPa) | Largest force (eV/Å) |
| --- | --- | --- | --- | --- | --- | --- | --- | --- |
| VASP | r2scan+rvv10 (spin) | 500 | Co1Cu1O2 | 9.812 | 28 | −39.24350 |  | 2.4470 |
| VASP | r2scan+rvv10 (spin) | 600 | Co1Cu1O2 | 10.813 | 35 | −39.69738 | 0.169 | 0.0181 |
| VASP | r2scan+rvv10 | 500 | Co1Cu1O2 | 10.813 | 49 | −40.15103 |  | 1.9113 |
| VASP | r2scan+rvv10 (spin) | 500 | Co1Cu1O2 | 10.813 | 49 | −39.66591 |  | 0.0392 |
| VASP | r2scan+rvv10 (spin) | 500 | Co1Cu1O2 | 10.813 | 49 | −39.66591 |  | 0.0374 |
| VASP | r2scan+rvv10 (spin) | 500 | Co2Cu2O4 | 10.813 | 64 | −79.56245 |  | 0.3225 |
| VASP | r2scan+rvv10 (spin) | 500 | Co1Cu1O2 | 10.813 | 48 | −39.66749 |  | 0.0426 |
| VASP | r2scan+rvv10 (spin) | 500 | Co2Cu2O4 | 10.813 | 64 | −79.56251 |  | 0.3192 |
| VASP | r2scan+rvv10 (spin) | 500 | Co2Cu2O4 | 10.813 | 24 | −79.36574 |  | 0.0813 |
| VASP | r2scan+rvv10 (spin) | 500 | Co4Cu4O8 | 10.813 | 38 | −158.84919 |  | 0.2413 |
| VASP | r2scan+rvv10 (spin) | 500 | Co2Cu2O4 | 10.813 | 57 | −79.52525 |  | 0.4729 |
| VASP | r2scan+rvv10 (spin) | 500 | Co4Cu4O8 | 10.813 | 66 | −158.89254 |  | 0.1581 |
| VASP | r2scan+rvv10 (spin) | 500 | Co1Cu1O2 | 10.813 | 60 | −39.66673 |  | 0.0396 |
| VASP | r2scan+rvv10 | 600 | Co1Cu1O2 | 9.697 | 35 | −40.59644 | −0.027 | 0.0093 |
| VASP | r2scan+rvv10 | 600 | Co1Cu1O2 | 9.697 | 66 | −40.59691 | −0.117 | 0.0083 |
| VASP | r2scan+rvv10 (spin) | 500 | Co1Cu1O2 | 9.697 | 49 | −39.18510 |  | 2.5704 |
| VASP | r2scan+rvv10 (spin) | 500 | Co1Cu1O2 | 9.697 | 49 | −40.55959 |  | 0.0131 |
| VASP | r2scan+rvv10 (spin) | 500 | Co2Cu2O4 | 9.697 | 67 | −81.11891 |  | 0.0141 |
| VASP | r2scan+rvv10 (spin) | 500 | Co2Cu2O4 | 9.697 | 67 | −81.11891 |  | 0.0145 |
| VASP | r2scan+rvv10 (spin) | 500 | Co2Cu2O4 | 9.697 | 57 | −81.12028 |  | 0.0141 |
| VASP | r2scan+rvv10 (spin) | 500 | Co1Cu1O2 | 9.697 | 48 | −40.56024 |  | 0.0134 |
| VASP | r2scan+rvv10 (spin) | 600 | Co1Cu1O2 | 9.691 | 35 | −40.59638 | 0.030 | 0.0009 |
| VASP | r2scan+rvv10 (spin) | 600 | Co1Cu1O2 | 9.692 | 35 | −40.59639 | 0.101 | 0.0005 |
| VASP | r2scan+rvv10 (spin) | 500 | Sr2Cu2O4 | 14.267 | 16 | −98.96668 |  | 0.0604 |
| VASP | r2scan+rvv10 (spin) | 600 | Sr2Cu2O4 | 14.047 | 22 | −99.01411 | 0.021 | 0.0129 |
| VASP | r2scan+rvv10 (spin) | 600 | Sr2Cu2O4 | 14.046 | 22 | −99.01410 | −0.006 | 0.0133 |
| VASP | r2scan+rvv10 (spin) | 500 | Sr2Cu2O4 | 14.047 | 40 | −98.99516 |  | 0.2481 |
| VASP | r2scan+rvv10 | 500 | Sr2Cu2O4 | 14.047 | 40 | −98.97624 |  | 0.2541 |
| VASP | r2scan+rvv10 (spin) | 500 | Sr2Cu2O4 | 14.047 | 40 | −98.97620 |  | 0.2501 |
| VASP | r2scan+rvv10 (spin) | 500 | Sr4Cu4O8 | 14.047 | 28 | −197.95447 |  | 0.0581 |
| VASP | r2scan+rvv10 | 500 | Sr2Cu2O4 | 14.047 | 43 | −98.98448 |  | 0.4307 |
| VASP | r2scan+rvv10 (spin) | 500 | Sr4Cu4O8 | 14.047 | 50 | −198.33200 |  | 0.1606 |
| VASP | r2scan+rvv10 | 500 | Sr2Cu2O4 | 14.047 | 45 | −98.98464 |  | 0.4299 |
| VASP | r2scan+rvv10 (spin) | 500 | Sr4Cu4O8 | 14.047 | 28 | −197.99005 |  | 0.2693 |
| VASP | r2scan+rvv10 (spin) | 600 | Sr4Cu4O8 | 14.060 | 10 | −198.30923 | 0.042 | 0.0190 |
| VASP | r2scan+rvv10 (spin) | 500 | Li2O1 | 7.961 | 16 | −19.90133 |  | 0.0000 |
| VASP | r2scan+rvv10 | 600 | Li2O1 | 7.968 | 10 | −19.90801 | 0.002 | 0.0000 |
| VASP | r2scan+rvv10 | 600 | Li2O1 | 7.968 | 35 | −19.90823 | 0.003 | 0.0000 |
| VASP | r2scan+rvv10 (spin) | 500 | Sr1O1 | 17.213 | 10 | −31.40362 |  | 0.0000 |
| VASP | r2scan+rvv10 | 600 | Sr1O1 | 16.991 | 10 | −31.40399 | 0.029 | 0.0000 |
| VASP | r2scan+rvv10 | 600 | Sr1O1 | 16.991 | 29 | −31.40436 | 0.030 | 0.0000 |
| VASP | r2scan+rvv10 (spin) | 500 | Cu15Li2Sr2 | 14.254 | 6 | −206.12842 |  | 0.1084 |
| VASP | r2scan+rvv10 | 600 | Cu15Li2Sr2 | 14.070 | 8 | −206.05377 | 0.127 | 0.0235 |
| VASP | r2scan+rvv10 (spin) | 500 | Cu15Li2Sr2 | 14.070 | 16 | −206.26285 |  | 0.0257 |
| VASP | r2scan+rvv10 | 500 | Cu15Li2Sr2 | 14.070 | 16 | −206.26285 |  | 0.0248 |
| VASP | r2scan+rvv10 | 600 | Cu15Li2Sr2 | 14.070 | 28 | −206.12381 | −0.006 | 0.0386 |
| VASP | r2scan+rvv10 (spin) | 500 | Co1 | 11.031 | 29 | −13.90649 |  | 0.0000 |
| VASP | r2scan+rvv10 (spin) | 600 | Co1 | 10.802 | 72 | −13.93967 | 0.095 | 0.0000 |
| VASP | r2scan+rvv10 | 500 | Co1 | 10.802 | 145 | −13.08435 |  | 0.0000 |
| VASP | r2scan+rvv10 (spin) | 500 | Co1 | 10.802 | 145 | −13.90750 |  | 0.0000 |
| VASP | r2scan+rvv10 (spin) | 500 | Co2 | 10.802 | 85 | −26.53914 |  | 0.0000 |
| VASP | r2scan+rvv10 (spin) | 500 | Co2 | 10.802 | 333 | −27.11464 |  | 0.0000 |
| VASP | r2scan+rvv10 (spin) | 500 | Co4 | 10.802 | 45 | −54.14056 |  | 0.0000 |
| VASP | r2scan+rvv10 (spin) | 500 | Co4 | 10.802 | 115 | −54.27641 |  | 1.3385 |
| VASP | r2scan+rvv10 (spin) | 600 | Co1 | 10.802 | 328 | −13.94200 | 0.957 | 0.0000 |
